# A comparison of methods: SbWS4F (part 1 of 2)

The nominal charges in SbWS4F are Sb +3, W +6, S -2 and F -1.

VASP's OUTCAR for polymorph S1, relaxed in r2SCAN+D3(BJ)
  FREE ENERGIE OF THE ION-ELECTRON SYSTEM (eV)
  ---------------------------------------------------
  free  energy   TOTEN  =      -729.07102565 eV
  energy  without entropy=     -729.07102565  energy(sigma->0) =     -729.07102565
 Edisp (eV)   -5.82574
  in kB      -1.82937    -1.42223    -1.86973     0.02359    -0.03184    -0.03079
  external pressure =       -1.71 kB  Pullay stress =        0.00 kB
 VOLUME and BASIS-vectors are now :
 -----------------------------------------------------------------------------
  energy-cutoff  :      600.00
  volume of cell :      922.53
      direct lattice vectors                 reciprocal lattice vectors
     5.467813151 -0.000418531  0.002061119     0.182899021  0.000023665 -0.027976161
    -0.000378675  9.450424186  0.005518478     0.000013294  0.105823402 -0.013777474
     2.730893148  2.324339516 17.855655085    -0.000021117 -0.000032709  0.056012153
  length of vectors
     5.467813556  9.450425804 18.212214310     0.185026263  0.106716500  0.056012167

VASP's OUTCAR for polymorph S1, relaxed in r2SCAN+D4
  FREE ENERGIE OF THE ION-ELECTRON SYSTEM (eV)
  ---------------------------------------------------
  free  energy   TOTEN  =      -728.11728686 eV
  energy  without entropy=     -728.11728686  energy(sigma->0) =     -728.11728686
  Edisp (eV):   -4.80784
  in kB      -1.94434    -1.55833    -1.94164     0.02998    -0.03414    -0.02242
  external pressure =       -1.81 kB  Pullay stress =        0.00 kB
 VOLUME and BASIS-vectors are now :
 -----------------------------------------------------------------------------
  energy-cutoff  :      600.00
  volume of cell :      934.21
      direct lattice vectors                 reciprocal lattice vectors
     5.475912894 -0.000472181  0.001978948     0.182627963  0.000026232 -0.027693196
    -0.000470958  9.460135301  0.005855029     0.000014046  0.105715178 -0.013643163
     2.734638186  2.327325286 18.036287952    -0.000020043 -0.000034321  0.055451248
  length of vectors
     5.475913272  9.460137124 18.390279282     0.184715691  0.106591909  0.055451263

VASP's OUTCAR for polymorph S1, relaxed in r2SCAN+rVV10
  FREE ENERGIE OF THE ION-ELECTRON SYSTEM (eV)
  ---------------------------------------------------
  free  energy   TOTEN  =      -713.00944066 eV
  energy  without entropy=     -713.00944066  energy(sigma->0) =     -713.00944066
  in kB      -1.70017    -1.83550    -2.08418    -0.01211    -0.00925    -0.02822
  external pressure =       -1.87 kB  Pullay stress =        0.00 kB
 VOLUME and BASIS-vectors are now :
 -----------------------------------------------------------------------------
  energy-cutoff  :      600.00
  volume of cell :      922.27
      direct lattice vectors                 reciprocal lattice vectors
     5.468345776  0.000430608  0.000502097     0.182868099 -0.000082240  0.027957573
    -0.000402531  9.458111135  0.030454873    -0.000009614  0.105684042  0.014072715
    -2.726063880 -2.373658689 17.823969113    -0.000005135 -0.000180574  0.056079394
  length of vectors
     5.468345816  9.458160175 18.186796166     0.184992904  0.106616875  0.056079685

VASP's OUTCAR for polymorph S2, relaxed in r2SCAN+D3(BJ)
  FREE ENERGIE OF THE ION-ELECTRON SYSTEM (eV)
  ---------------------------------------------------
  free  energy   TOTEN  =      -729.07167797 eV
  energy  without entropy=     -729.07167797  energy(sigma->0) =     -729.07167797
 Edisp (eV)   -5.89996
  in kB      -0.88856    -0.93696    -1.49914    -0.16814    -0.00677     0.07979
  external pressure =       -1.11 kB  Pullay stress =        0.00 kB
 VOLUME and BASIS-vectors are now :
 -----------------------------------------------------------------------------
  energy-cutoff  :      600.00
  volume of cell :      909.81
      direct lattice vectors                 reciprocal lattice vectors
     5.505615419  0.006309158  0.002326813     0.181643840 -0.000510310 -0.024885757
     0.026075388  9.427379739 -0.002991609    -0.000117440  0.106071250 -0.009730012
     2.406118367  1.610660118 17.529490313    -0.000024131  0.000018170  0.057048367
  length of vectors
     5.505619525  9.427416275 17.767010503     0.183341337  0.106516651  0.057048375

VASP's OUTCAR for polymorph S2, relaxed in r2SCAN+D4
  FREE ENERGIE OF THE ION-ELECTRON SYSTEM (eV)
  ---------------------------------------------------
  free  energy   TOTEN  =      -728.10017288 eV
  energy  without entropy=     -728.10017288  energy(sigma->0) =     -728.10017288
  Edisp (eV):   -4.87728
  in kB      -0.83631    -1.17087    -1.20687    -0.11924    -0.00748    -0.04277
  external pressure =       -1.07 kB  Pullay stress =        0.00 kB
 VOLUME and BASIS-vectors are now :
 -----------------------------------------------------------------------------
  energy-cutoff  :      600.00
  volume of cell :      918.52
      direct lattice vectors                 reciprocal lattice vectors
     5.513173166  0.005688001  0.003051250     0.181397935 -0.000591407 -0.024536002
     0.030040197  9.437501836 -0.005387099    -0.000103917  0.105955008 -0.009753049
     2.393187436  1.627372963 17.653928094    -0.000031384  0.000032434  0.056645882
  length of vectors
     5.513176945  9.437551184 17.889574227     0.183050747  0.106402991  0.056645900

VASP's OUTCAR for polymorph S2, relaxed in r2SCAN+rVV10
  FREE ENERGIE OF THE ION-ELECTRON SYSTEM (eV)
  ---------------------------------------------------
  free  energy   TOTEN  =      -713.01829190 eV
  energy  without entropy=     -713.01829190  energy(sigma->0) =     -713.01829190
  in kB      -1.35424    -1.40012    -1.51263    -0.04198     0.06381    -0.00435
  external pressure =       -1.42 kB  Pullay stress =        0.00 kB
 VOLUME and BASIS-vectors are now :
 -----------------------------------------------------------------------------
  energy-cutoff  :      600.00
  volume of cell :      907.81
      direct lattice vectors                 reciprocal lattice vectors
     5.508440374  0.005793238  0.005705211     0.181565981 -0.000526938 -0.024947359
     0.025258734  9.431172611 -0.015372927    -0.000101432  0.106015786 -0.009717634
     2.405634478  1.604028038 17.474240848    -0.000059369  0.000093439  0.057226689
  length of vectors
     5.508446375  9.431218964 17.711834360     0.183272622  0.106460272  0.057226796

VASP's OUTCAR for polymorph S8, relaxed in r2SCAN+D3(BJ)
  FREE ENERGIE OF THE ION-ELECTRON SYSTEM (eV)
  ---------------------------------------------------
  free  energy   TOTEN  =      -729.01711441 eV
  energy  without entropy=     -729.01711441  energy(sigma->0) =     -729.01711441
 Edisp (eV)   -5.90573
  in kB      -0.80991    -0.55374    -0.56160    -0.01610     0.10193     0.01744
  external pressure =       -0.64 kB  Pullay stress =        0.00 kB
 VOLUME and BASIS-vectors are now :
 -----------------------------------------------------------------------------
  energy-cutoff  :      600.00
  volume of cell :      908.67
      direct lattice vectors                 reciprocal lattice vectors
     5.498961381 -0.001425165 -0.008267539     0.181894422  0.000274125  0.027820915
    -0.015653694  9.434243739  0.009387172     0.000056853  0.105977483  0.019546015
    -2.674253615 -3.229177247 17.516210872     0.000085823 -0.000056665  0.057092629
  length of vectors
     5.498967781  9.434261396 18.011020554     0.184009943  0.107764915  0.057092722

VASP's OUTCAR for polymorph S8, relaxed in r2SCAN+D4
  FREE ENERGIE OF THE ION-ELECTRON SYSTEM (eV)
  ---------------------------------------------------
  free  energy   TOTEN  =      -728.04671684 eV
  energy  without entropy=     -728.04671684  energy(sigma->0) =     -728.04671684
  Edisp (eV):   -4.87699
  in kB      -0.71067    -0.79553    -0.75211    -0.01026     0.01720    -0.01624
  external pressure =       -0.75 kB  Pullay stress =        0.00 kB
 VOLUME and BASIS-vectors are now :
 -----------------------------------------------------------------------------
  energy-cutoff  :      600.00
  volume of cell :      917.90
      direct lattice vectors                 reciprocal lattice vectors
     5.505666125 -0.000377809 -0.004982796     0.181655991  0.000213726  0.027525255
    -0.014067709  9.446883510  0.019488929     0.000024768  0.105815147  0.019343463
    -2.669681083 -3.224755294 17.643897421     0.000051274 -0.000116820  0.056663227
  length of vectors
     5.505668392  9.446914087 18.133762985     0.183729650  0.107568655  0.056663371

VASP's OUTCAR for polymorph S8, relaxed in r2SCAN+rVV10
  FREE ENERGIE OF THE ION-ELECTRON SYSTEM (eV)
  ---------------------------------------------------
  free  energy   TOTEN  =      -712.96672724 eV
  energy  without entropy=     -712.96672724  energy(sigma->0) =     -712.96672724
  in kB      -1.40937    -1.22649    -1.42970    -0.00353     0.05382    -0.01356
  external pressure =       -1.36 kB  Pullay stress =        0.00 kB
 VOLUME and BASIS-vectors are now :
 -----------------------------------------------------------------------------
  energy-cutoff  :      600.00
  volume of cell :      909.70
      direct lattice vectors                 reciprocal lattice vectors
     5.502856555 -0.001045040 -0.009867746     0.181773677  0.000284707  0.027784588
    -0.016362052  9.440979622  0.010303344     0.000054728  0.105900239  0.019304550
    -2.671704520 -3.190817328 17.511650619     0.000102397 -0.000062148  0.057109138
  length of vectors
     5.502865501  9.440999423 17.999367424     0.183885111  0.107645386  0.057109264

VASP's OUTCAR for polymorph S13, relaxed in r2SCAN+D3(BJ)
  FREE ENERGIE OF THE ION-ELECTRON SYSTEM (eV)
  ---------------------------------------------------
  free  energy   TOTEN  =      -728.97119423 eV
  energy  without entropy=     -728.97119423  energy(sigma->0) =     -728.97119423
 Edisp (eV)   -5.83626
  in kB      -1.35981    -1.21646    -1.31112    -0.03066    -0.03790     0.04679
  external pressure =       -1.30 kB  Pullay stress =        0.00 kB
 VOLUME and BASIS-vectors are now :
 -----------------------------------------------------------------------------
  energy-cutoff  :      600.00
  volume of cell :      921.79
      direct lattice vectors                 reciprocal lattice vectors
     5.503042251  0.002503945 -0.001538864     0.181725034  0.000979725  0.027938084
    -0.050585567  9.439660463 -0.001990430    -0.000047591  0.105936219  0.002184496
    -2.726216498 -0.367156858 17.745723252     0.000015753  0.000011967  0.056354273
  length of vectors
     5.503043036  9.439796211 17.957665614     0.183862678  0.105958751  0.056354277

VASP's OUTCAR for polymorph S13, relaxed in r2SCAN+D4
  FREE ENERGIE OF THE ION-ELECTRON SYSTEM (eV)
  ---------------------------------------------------
  free  energy   TOTEN  =      -728.01335125 eV
  energy  without entropy=     -728.01335125  energy(sigma->0) =     -728.01335125
  Edisp (eV):   -4.80810
  in kB      -1.94879    -1.73364    -1.68937    -0.01514    -0.00022     0.03354
  external pressure =       -1.79 kB  Pullay stress =        0.00 kB
 VOLUME and BASIS-vectors are now :
 -----------------------------------------------------------------------------
  energy-cutoff  :      600.00
  volume of cell :      935.08
      direct lattice vectors                 reciprocal lattice vectors
     5.510966006  0.003264737 -0.001068029     0.181461117  0.000967209  0.027344291
    -0.050400148  9.452657810  0.000108745    -0.000062231  0.105789994  0.002267464
    -2.702913110 -0.386337247 17.950632082     0.000010797 -0.000000583  0.055709958
  length of vectors
     5.510967076  9.452792173 18.157097452     0.183512350  0.105814310  0.055709959

VASP's OUTCAR for polymorph S13, relaxed in r2SCAN+rVV10
  FREE ENERGIE OF THE ION-ELECTRON SYSTEM (eV)
  ---------------------------------------------------
  free  energy   TOTEN  =      -712.90291747 eV
  energy  without entropy=     -712.90291747  energy(sigma->0) =     -712.90291747
  in kB      -1.70023    -1.20695    -1.18369     0.09884    -0.09777    -0.03514
  external pressure =       -1.36 kB  Pullay stress =        0.00 kB
 VOLUME and BASIS-vectors are now :
 -----------------------------------------------------------------------------
  energy-cutoff  :      600.00
  volume of cell :      919.26
      direct lattice vectors                 reciprocal lattice vectors
     5.505523587 -0.004373911  0.003525731     0.181653027 -0.000900612 -0.028068512
     0.048459984  9.439215575  0.010753304     0.000085348  0.105942669 -0.001843609
     2.735100978  0.305657066 17.691144404    -0.000036254 -0.000064216  0.056532170
  length of vectors
     5.505526454  9.439346093 17.903932359     0.183810975  0.105958743  0.056532218

VASP's OUTCAR for polymorph S7, relaxed in r2SCAN+D3(BJ)
  FREE ENERGIE OF THE ION-ELECTRON SYSTEM (eV)
  ---------------------------------------------------
  free  energy   TOTEN  =      -729.00511671 eV
  energy  without entropy=     -729.00511671  energy(sigma->0) =     -729.00511671
 Edisp (eV)   -5.81732
  in kB      -1.46429    -1.63318    -1.69501     0.01847    -0.03203     0.05464
  external pressure =       -1.60 kB  Pullay stress =        0.00 kB
 VOLUME and BASIS-vectors are now :
 -----------------------------------------------------------------------------
  energy-cutoff  :      600.00
  volume of cell :      924.59
      direct lattice vectors                 reciprocal lattice vectors
     5.500649922  0.002809352  0.006238838     0.181822769 -0.001755661 -0.022194915
     0.091158788  9.443796378 -0.000241495    -0.000046555  0.105889899 -0.006635987
     2.183764791  1.116544031 17.801279877    -0.000063724  0.000002052  0.056183425
  length of vectors
     5.500654177  9.444236338 17.969448085     0.183180829  0.106097640  0.056183461

VASP's OUTCAR for polymorph S7, relaxed in r2SCAN+D4
  FREE ENERGIE OF THE ION-ELECTRON SYSTEM (eV)
  ---------------------------------------------------
  free  energy   TOTEN  =      -728.05171087 eV
  energy  without entropy=     -728.05171087  energy(sigma->0) =     -728.05171087
  Edisp (eV):   -4.80204
  in kB      -1.37855    -1.16353    -1.59389     0.19708    -0.00245     0.01506
  external pressure =       -1.38 kB  Pullay stress =        0.00 kB
 VOLUME and BASIS-vectors are now :
 -----------------------------------------------------------------------------
  energy-cutoff  :      600.00
  volume of cell :      936.06
      direct lattice vectors                 reciprocal lattice vectors
     5.507723133 -0.001442252  0.003335403     0.181575978 -0.001816676 -0.021836150
     0.094967260  9.450699600  0.003430733     0.000031769  0.105814387 -0.006705012
     2.174245702  1.138976511 17.984930432    -0.000033680 -0.000019848  0.055607434
  length of vectors
     5.507724331  9.451177359 18.151648258     0.182893284  0.106026613  0.055607448

VASP's OUTCAR for polymorph S7, relaxed in r2SCAN+rVV10
  FREE ENERGIE OF THE ION-ELECTRON SYSTEM (eV)
  ---------------------------------------------------
  free  energy   TOTEN  =      -712.94186028 eV
  energy  without entropy=     -712.94186028  energy(sigma->0) =     -712.94186028
  in kB      -1.39261    -1.53115    -1.72151     0.01443    -0.00835     0.05347
  external pressure =       -1.55 kB  Pullay stress =        0.00 kB
 VOLUME and BASIS-vectors are now :
 -----------------------------------------------------------------------------
  energy-cutoff  :      600.00
  volume of cell :      923.04
      direct lattice vectors                 reciprocal lattice vectors
     5.503572576  0.001206368  0.004981019     0.181720700 -0.001845411 -0.022251487
     0.095600223  9.446714150 -0.002720424    -0.000017268  0.105855199 -0.006557828
     2.185337635  1.100337994 17.755690377    -0.000050981  0.000016736  0.056325210
  length of vectors
     5.503574963  9.447198264 17.923475808     0.183087266  0.106058138  0.056325236

VASP's OUTCAR for polymorph S6, relaxed in r2SCAN+D3(BJ)
  FREE ENERGIE OF THE ION-ELECTRON SYSTEM (eV)
  ---------------------------------------------------
  free  energy   TOTEN  =      -729.00701971 eV
  energy  without entropy=     -729.00701971  energy(sigma->0) =     -729.00701971
 Edisp (eV)   -5.81752
  in kB      -1.70361    -1.48137    -1.55462     0.03569    -0.06752    -0.04949
  external pressure =       -1.58 kB  Pullay stress =        0.00 kB
 VOLUME and BASIS-vectors are now :
 -----------------------------------------------------------------------------
  energy-cutoff  :      600.00
  volume of cell :      924.76
      direct lattice vectors                 reciprocal lattice vectors
     5.501759384 -0.002980780 -0.001117196     0.181765520  0.001742450  0.022342287
    -0.090476487  9.442768639 -0.000360239     0.000059820  0.105902176  0.012034463
    -2.168671512 -2.021622752 17.800876335     0.000011409  0.000002253  0.056178655
  length of vectors
     5.501760305  9.443202089 18.046088024     0.183141798  0.106583783  0.056178657

VASP's OUTCAR for polymorph S6, relaxed in r2SCAN+D4
  FREE ENERGIE OF THE ION-ELECTRON SYSTEM (eV)
  ---------------------------------------------------
  free  energy   TOTEN  =      -728.05369491 eV
  energy  without entropy=     -728.05369491  energy(sigma->0) =     -728.05369491
  Edisp (eV):   -4.79776
  in kB      -1.79719    -1.68130    -1.64777     0.01626    -0.05207    -0.05087
  external pressure =       -1.71 kB  Pullay stress =        0.00 kB
 VOLUME and BASIS-vectors are now :
 -----------------------------------------------------------------------------
  energy-cutoff  :      600.00
  volume of cell :      936.95
      direct lattice vectors                 reciprocal lattice vectors
     5.509581789 -0.003391669 -0.001978100     0.181510963  0.001768728  0.021989902
    -0.092295760  9.455724722  0.001277317     0.000069335  0.105755124  0.011788540
    -2.159381835 -2.003408247 17.985298823     0.000019958 -0.000007316  0.055602548
  length of vectors
     5.509583188  9.456175239 18.224915590     0.182846695  0.106410153  0.055602552

VASP's OUTCAR for polymorph S6, relaxed in r2SCAN+rVV10
  FREE ENERGIE OF THE ION-ELECTRON SYSTEM (eV)
  ---------------------------------------------------
  free  energy   TOTEN  =      -712.94367228 eV
  energy  without entropy=     -712.94367228  energy(sigma->0) =     -712.94367228
  in kB      -1.71571    -1.51485    -1.64077     0.01358    -0.03986    -0.04467
  external pressure =       -1.62 kB  Pullay stress =        0.00 kB
 VOLUME and BASIS-vectors are now :
 -----------------------------------------------------------------------------
  energy-cutoff  :      600.00
  volume of cell :      923.24
      direct lattice vectors                 reciprocal lattice vectors
     5.505809602 -0.002841318 -0.002849219     0.181638823  0.001772802  0.022369693
    -0.092013536  9.447629088 -0.001589206     0.000060912  0.105849299  0.012149751
    -2.166181512 -2.036213681 17.750465874     0.000029161  0.000009761  0.056341228
  length of vectors
     5.505811073  9.448077286 17.997709500     0.183019692  0.106544330  0.056341236

VASP's OUTCAR for polymorph S12, relaxed in r2SCAN+D3(BJ)
  FREE ENERGIE OF THE ION-ELECTRON SYSTEM (eV)
  ---------------------------------------------------
  free  energy   TOTEN  =      -728.96224514 eV
  energy  without entropy=     -728.96224514  energy(sigma->0) =     -728.96224514
 Edisp (eV)   -5.81321
  in kB      -1.44470    -1.49918    -1.57628    -0.00088    -0.14091    -0.05408
  external pressure =       -1.51 kB  Pullay stress =        0.00 kB
 VOLUME and BASIS-vectors are now :
 -----------------------------------------------------------------------------
  energy-cutoff  :      600.00
  volume of cell :      924.98
      direct lattice vectors                 reciprocal lattice vectors
     5.495607029 -0.002386162 -0.012782878     0.182016865  0.001499140  0.022654309
    -0.075811343  9.456037018 -0.016640653     0.000071223  0.105772257  0.010875900
    -2.201344826 -1.829588260 17.807856823     0.000130722  0.000099916  0.056181414
  length of vectors
     5.495622414  9.456355554 18.036437478     0.183427382  0.106329961  0.056181655

VASP's OUTCAR for polymorph S12, relaxed in r2SCAN+D4
  FREE ENERGIE OF THE ION-ELECTRON SYSTEM (eV)
  ---------------------------------------------------
  free  energy   TOTEN  =      -728.00843668 eV
  energy  without entropy=     -728.00843668  energy(sigma->0) =     -728.00843668
  Edisp (eV):   -4.79546
  in kB      -1.91323    -1.70345    -1.63927    -0.00506    -0.07829    -0.07977
  external pressure =       -1.75 kB  Pullay stress =        0.00 kB
 VOLUME and BASIS-vectors are now :
 -----------------------------------------------------------------------------
  energy-cutoff  :      600.00
  volume of cell :      937.08
      direct lattice vectors                 reciprocal lattice vectors
     5.503363506 -0.001845084 -0.011503374     0.181753839  0.001467654  0.022144400
    -0.075224632  9.469205857 -0.010167385     0.000058251  0.105617673  0.010927349
    -2.176651658 -1.859914229 17.988498528     0.000116262  0.000060635  0.055611414
  length of vectors
     5.503375837  9.469510108 18.214916213     0.183103758  0.106181463  0.055611569

VASP's OUTCAR for polymorph S12, relaxed in r2SCAN+rVV10
  FREE ENERGIE OF THE ION-ELECTRON SYSTEM (eV)
  ---------------------------------------------------
  free  energy   TOTEN  =      -712.89945997 eV
  energy  without entropy=     -712.89945997  energy(sigma->0) =     -712.89945997
  in kB      -1.37192    -1.51109    -1.55106     0.00523    -0.10574    -0.02792
  external pressure =       -1.48 kB  Pullay stress =        0.00 kB
 VOLUME and BASIS-vectors are now :
 -----------------------------------------------------------------------------
  energy-cutoff  :      600.00
  volume of cell :      922.02
      direct lattice vectors                 reciprocal lattice vectors
     5.498751140 -0.002271101 -0.012548032     0.181911833  0.001601033  0.022653932
    -0.079235465  9.457983787 -0.032165535     0.000066967  0.105766041  0.010203305
    -2.194103805 -1.709956789 17.739575640     0.000128796  0.000192908  0.056405659
  length of vectors
     5.498765926  9.458370377 17.956352291     0.183323972  0.106257081  0.056406136

VASP's OUTCAR for polymorph S4, relaxed in r2SCAN+D3(BJ)
  FREE ENERGIE OF THE ION-ELECTRON SYSTEM (eV)
  ---------------------------------------------------
  free  energy   TOTEN  =      -728.97920247 eV
  energy  without entropy=     -728.97920247  energy(sigma->0) =     -728.97920247
 Edisp (eV)   -5.84874
  in kB      -1.64396    -1.62357    -1.81207     0.00227    -0.00717     0.00398
  external pressure =       -1.69 kB  Pullay stress =        0.00 kB
 VOLUME and BASIS-vectors are now :
 -----------------------------------------------------------------------------
  energy-cutoff  :      600.00
  volume of cell :      917.93
      direct lattice vectors                 reciprocal lattice vectors
     5.489397930 -0.000699274  0.002417036     0.182161891  0.000500463  0.017064190
    -0.026655087  9.453412305  0.007293749     0.000006335  0.105769418  0.016212572
    -1.649287366 -2.710821090 17.685806408    -0.000024898 -0.000043688  0.056533498
  length of vectors
     5.489398507  9.453452697 17.968206591     0.182960082  0.107004754  0.056533521

VASP's OUTCAR for polymorph S4, relaxed in r2SCAN+D4
  FREE ENERGIE OF THE ION-ELECTRON SYSTEM (eV)
  ---------------------------------------------------
  free  energy   TOTEN  =      -728.01480539 eV
  energy  without entropy=     -728.01480539  energy(sigma->0) =     -728.01480539
  Edisp (eV):   -4.82502
  in kB      -1.53142    -1.47356    -1.35408    -0.01381     0.02071     0.04365
  external pressure =       -1.45 kB  Pullay stress =        0.00 kB
 VOLUME and BASIS-vectors are now :
 -----------------------------------------------------------------------------
  energy-cutoff  :      600.00
  volume of cell :      929.94
      direct lattice vectors                 reciprocal lattice vectors
     5.495368950 -0.000510750  0.010062856     0.181941093  0.000564899  0.016581584
    -0.029777574  9.464988681  0.004282103    -0.000019405  0.105645249  0.015959166
    -1.620661480 -2.700512889 17.874675420    -0.000102422 -0.000025627  0.055931914
  length of vectors
     5.495378187  9.465036490 18.150022999     0.182696002  0.106843876  0.055932013

VASP's OUTCAR for polymorph S4, relaxed in r2SCAN+rVV10
  FREE ENERGIE OF THE ION-ELECTRON SYSTEM (eV)
  ---------------------------------------------------
  free  energy   TOTEN  =      -712.92221569 eV
  energy  without entropy=     -712.92221569  energy(sigma->0) =     -712.92221569
  in kB      -2.08637    -2.04814    -2.08219     0.00198    -0.00992     0.07970
  external pressure =       -2.07 kB  Pullay stress =        0.00 kB
 VOLUME and BASIS-vectors are now :
 -----------------------------------------------------------------------------
  energy-cutoff  :      600.00
  volume of cell :      918.51
      direct lattice vectors                 reciprocal lattice vectors
     5.494237662 -0.000726542  0.004323940     0.181995642  0.000454852  0.016887334
    -0.024290663  9.461406488  0.006943105     0.000000977  0.105680414  0.016515736
    -1.632326920 -2.760832179 17.666029961    -0.000044546 -0.000041646  0.056595189
  length of vectors
     5.494239412  9.461440217 17.954812727     0.182778015  0.106963168  0.056595222

VASP's OUTCAR for polymorph S3, relaxed in r2SCAN+D3(BJ)
  FREE ENERGIE OF THE ION-ELECTRON SYSTEM (eV)
  ---------------------------------------------------
  free  energy   TOTEN  =      -728.97902223 eV
  energy  without entropy=     -728.97902223  energy(sigma->0) =     -728.97902223
 Edisp (eV)   -5.84919
  in kB      -1.90513    -1.43997    -1.72437    -0.01338    -0.05680     0.04640
  external pressure =       -1.69 kB  Pullay stress =        0.00 kB
 VOLUME and BASIS-vectors are now :
 -----------------------------------------------------------------------------
  energy-cutoff  :      600.00
  volume of cell :      917.84
      direct lattice vectors                 reciprocal lattice vectors
     5.491219833  0.000118028 -0.002028669     0.182102662 -0.000557162 -0.016915400
     0.029260069  9.450477395  0.003717807    -0.000003250  0.105815809 -0.002641270
     1.644216621  0.441517657 17.686264079     0.000020888 -0.000022307  0.056539668
  length of vectors
     5.491220209  9.450523422 17.768014048     0.182887454  0.105848769  0.056539677

VASP's OUTCAR for polymorph S3, relaxed in r2SCAN+D4
  FREE ENERGIE OF THE ION-ELECTRON SYSTEM (eV)
  ---------------------------------------------------
  free  energy   TOTEN  =      -728.01725131 eV
  energy  without entropy=     -728.01725131  energy(sigma->0) =     -728.01725131
  Edisp (eV):   -4.82675
  in kB      -1.53141    -2.27636    -1.65920    -0.01384     0.00569     0.06795
  external pressure =       -1.82 kB  Pullay stress =        0.00 kB
 VOLUME and BASIS-vectors are now :
 -----------------------------------------------------------------------------
  energy-cutoff  :      600.00
  volume of cell :      928.91
      direct lattice vectors                 reciprocal lattice vectors
     5.495653401 -0.001113033 -0.001582279     0.181956982 -0.000652824 -0.016917751
     0.033414585  9.469305621 -0.006015530     0.000020536  0.105602412 -0.002959436
     1.661345507  0.499886624 17.849126856     0.000016137  0.000035532  0.056022652
  length of vectors
     5.495653741  9.469366487 17.933245246     0.182742933  0.105643874  0.056022666

VASP's OUTCAR for polymorph S3, relaxed in r2SCAN+rVV10
  FREE ENERGIE OF THE ION-ELECTRON SYSTEM (eV)
  ---------------------------------------------------
  free  energy   TOTEN  =      -712.92355215 eV
  energy  without entropy=     -712.92355215  energy(sigma->0) =     -712.92355215
  in kB      -1.46891    -1.96008    -1.70855    -0.24464     0.04262     0.08555
  external pressure =       -1.71 kB  Pullay stress =        0.00 kB
 VOLUME and BASIS-vectors are now :
 -----------------------------------------------------------------------------
  energy-cutoff  :      600.00
  volume of cell :      915.71
      direct lattice vectors                 reciprocal lattice vectors
     5.492500336  0.002070916 -0.003559197     0.182055648 -0.000515445 -0.016959231
     0.026436089  9.460434963 -0.003744036    -0.000041427  0.105702541 -0.002426407
     1.642679442  0.405150501 17.621686067     0.000036762  0.000022354  0.056744318
  length of vectors
     5.492501879  9.460472641 17.702721896     0.182844579  0.105730394  0.056744334

VASP's OUTCAR for polymorph S27, relaxed in r2SCAN+D3(BJ)
  FREE ENERGIE OF THE ION-ELECTRON SYSTEM (eV)
  ---------------------------------------------------
  free  energy   TOTEN  =      -728.92402109 eV
  energy  without entropy=     -728.92402109  energy(sigma->0) =     -728.92402109
 Edisp (eV)   -5.85875
  in kB      -0.46241    -0.61656    -0.71545     0.00064    -0.08148     0.06399
  external pressure =       -0.60 kB  Pullay stress =        0.00 kB
 VOLUME and BASIS-vectors are now :
 -----------------------------------------------------------------------------
  energy-cutoff  :      600.00
  volume of cell :      918.13
      direct lattice vectors                 reciprocal lattice vectors
     5.489617602  0.001435813  0.006074965     0.182161499  0.001129117  0.000231571
    -0.058537309  9.446509802 -0.012843023    -0.000037909  0.105871521  0.009233282
    -0.012937734 -1.544263618 17.706927567    -0.000062524  0.000076402  0.056481689
  length of vectors
     5.489621152  9.446699900 17.774144181     0.182165146  0.106273393  0.056481775

VASP's OUTCAR for polymorph S27, relaxed in r2SCAN+D4
  FREE ENERGIE OF THE ION-ELECTRON SYSTEM (eV)
  ---------------------------------------------------
  free  energy   TOTEN  =      -727.96843748 eV
  energy  without entropy=     -727.96843748  energy(sigma->0) =     -727.96843748
  Edisp (eV):   -4.80091
  in kB      -1.97565    -1.92800    -2.14672    -0.01106    -0.02056     0.05391
  external pressure =       -2.02 kB  Pullay stress =        0.00 kB
 VOLUME and BASIS-vectors are now :
 -----------------------------------------------------------------------------
  energy-cutoff  :      600.00
  volume of cell :      936.64
      direct lattice vectors                 reciprocal lattice vectors
     5.499356387  0.001998511  0.011454043     0.181838996  0.001146438  0.000023207
    -0.059661144  9.463218953 -0.011884594    -0.000057067  0.105683180  0.008959362
     0.007323398 -1.525936825 17.999749370    -0.000115750  0.000069049  0.055562230
  length of vectors
     5.499368678  9.463414481 18.064316046     0.181842611  0.106062284  0.055562393

VASP's OUTCAR for polymorph S27, relaxed in r2SCAN+rVV10
  FREE ENERGIE OF THE ION-ELECTRON SYSTEM (eV)
  ---------------------------------------------------
  free  energy   TOTEN  =      -712.86353561 eV
  energy  without entropy=     -712.86353561  energy(sigma->0) =     -712.86353561
  in kB      -1.33994    -1.31413    -1.46499    -0.04186    -0.03410     0.07399
  external pressure =       -1.37 kB  Pullay stress =        0.00 kB
 VOLUME and BASIS-vectors are now :
 -----------------------------------------------------------------------------
  energy-cutoff  :      600.00
  volume of cell :      919.64
      direct lattice vectors                 reciprocal lattice vectors
     5.494846993  0.001830591  0.012987115     0.181987446  0.001170470  0.000360846
    -0.060790753  9.454460294 -0.008342690    -0.000057484  0.105778119  0.009411482
    -0.024971627 -1.575150437 17.703377976    -0.000133532  0.000048989  0.056490565
  length of vectors
     5.494862646  9.454659410 17.773331546     0.181991568  0.106195996  0.056490744
